# Phonons of SrSeO3 in DFT: Ba3Sr2PbSe6O18

Calculated with VASP (r²SCAN+rVV10) and phonopy.

## The displacements

| Run | Atom | Displacement (Å) | Energy above the undisplaced cell (meV) | Restoring force over displacement (eV/Å²) | Electronic steps |
| --- | --- | --- | --- | --- | --- |
| 1 | O 1 | 0.0122 −0.0105 −0.0119 | 1.31 | 6.249 | 8 |
| 2 | O 1 | 0.0122 0.0105 −0.0119 | 3.96 | 17.002 | 8 |
| 3 | O 1 | 0.0129 0.0100 0.0115 | 1.41 | 6.017 | 8 |
| 4 | O 25 | 0.0122 −0.0105 −0.0119 | 2.02 | 10.308 | 8 |
| 5 | O 25 | 0.0129 0.0100 0.0115 | 3.23 | 18.089 | 8 |
| 6 | Se 37 | 0.0122 −0.0105 −0.0119 | 7.19 | 35.345 | 8 |
| 7 | Se 37 | 0.0129 0.0100 0.0115 | 6.84 | 38.785 | 8 |
| 8 | Sr 49 | 0.0122 −0.0105 −0.0119 | 1.47 | 5.508 | 8 |
| 9 | Sr 49 | 0.0129 0.0100 0.0115 | 1.72 | 6.043 | 8 |
| 10 | O 1 | −0.0122 0.0105 0.0119 | 1.87 | 6.348 | 8 |
| 11 | O 1 | −0.0122 −0.0105 0.0119 | 3.68 | 17.901 | 8 |
| 12 | O 1 | −0.0129 −0.0100 −0.0115 | 1.65 | 5.993 | 8 |
| 13 | O 25 | −0.0122 0.0105 0.0119 | 2.78 | 10.449 | 8 |
| 14 | O 25 | −0.0129 −0.0100 −0.0115 | 4.88 | 19.244 | 8 |
| 15 | Se 37 | −0.0122 0.0105 0.0119 | 7.93 | 36.949 | 9 |
| 16 | Se 37 | −0.0129 −0.0100 −0.0115 | 9.22 | 38.248 | 8 |
| 17 | Sr 49 | −0.0122 0.0105 0.0119 | 1.38 | 5.423 | 8 |
| 18 | Sr 49 | −0.0129 −0.0100 −0.0115 | 1.35 | 6.020 | 8 |

## The run that the report quotes

```
DAV:   2    -0.738598306991E+03    0.10510E-01   -0.55478E-01   760   0.236E+00    0.156E+01
DAV:   3    -0.738606622124E+03   -0.83151E-02   -0.20119E-01   744   0.121E+00    0.165E+00
DAV:   4    -0.738599367046E+03    0.72551E-02   -0.43534E-02   800   0.875E-01    0.124E+00
DAV:   5    -0.738600027964E+03   -0.66092E-03   -0.35988E-03   672   0.179E-01    0.173E-01
DAV:   6    -0.738600030332E+03   -0.23680E-05   -0.40317E-04   800   0.829E-02    0.180E-01
DAV:   7    -0.738600034394E+03   -0.40622E-05   -0.39209E-05   760   0.298E-02    0.272E-02
DAV:   8    -0.738600035469E+03   -0.10748E-05   -0.49373E-06   488   0.104E-02
   1 F= -.73860004E+03 E0= -.73860004E+03  d E =-.700966E-21
```

```
  FREE ENERGIE OF THE ION-ELECTRON SYSTEM (eV)
  ---------------------------------------------------
  free  energy   TOTEN  =      -738.60003547 eV

  energy  without entropy=     -738.60003547  energy(sigma->0) =     -738.60003547
 POSITION                                       TOTAL-FORCE (eV/Angst)
 -----------------------------------------------------------------------------------
      8.72907     -0.04718     -2.02290         0.019223     -0.018615      0.016597
     13.18129     -0.04718     -2.01352         0.008687     -0.019385      0.010664
      4.27684     -0.04718     -2.03227         0.014352     -0.020860      0.012289
      8.72907      5.39386     -2.02290         0.017340     -0.027721      0.016178
     13.18129      5.39386     -2.01352         0.015753     -0.021263      0.009000
     10.62494     -0.04718     -8.21591         0.013518     -0.021573      0.009408
      6.52349     -2.76770     -4.14199        -0.073341     -0.296106     -0.297853
      4.62762      2.67334      2.05103        -0.010591     -0.020359     -0.009483
      9.07985      2.67334      2.06041        -0.011090     -0.025329     -0.014877
      6.52349      2.67334     -4.14199        -0.016930     -0.019157     -0.013096
     10.97572      2.67334     -4.13261        -0.014778     -0.022365     -0.008179
     15.42795      2.67334     -4.12323        -0.014424     -0.019778     -0.011779
      6.52349      5.48822     -4.14199        -0.067669      0.000952     -0.071020
     10.97572      5.48822     -4.13261        -0.012760      0.019218     -0.008888
     15.42795      5.48822     -4.12323        -0.008864      0.023683     -0.015249
      6.52349      0.04718     -4.14199        -0.017173      0.034045     -0.017195
     10.97572      0.04718     -4.13261        -0.012316      0.024858     -0.008394
      9.07985      5.48822      2.06041        -0.017409      0.021858     -0.012280
     15.07717      2.76770     -8.20654         0.022099      0.029443      0.025781
     13.18129      8.20873     -2.01352         0.014514      0.026916      0.017127
     10.62494      2.76770     -8.21591         0.009261      0.023153      0.016854
      8.72907      2.76770     -2.02290         0.017888      0.019670      0.013770
     13.18129      2.76770     -2.01352         0.010859      0.011758      0.011196
      4.27684      2.76770     -2.03227         0.015592      0.022881      0.010047
     12.47396      4.08078     -6.86721         0.046148      0.001309      0.017630
     16.92619      4.08078     -6.85783         0.058079      0.007926      0.019688
      8.02173      4.08078     -6.87658         0.037361     -0.001030      0.013711
      6.12585      4.08078     -0.68357         0.046938     -0.001049      0.015163
     10.57808      4.08078     -0.67419         0.050853     -0.006997      0.016890
      8.02173     -1.36026     -6.87658         0.040111      0.001705      0.007165
      2.77860      1.36026      0.70232        -0.039695     -0.004407     -0.021888
      7.23083      1.36026      0.71170        -0.033190      0.000115     -0.013825
     11.68306      1.36026      0.72108        -0.411957     -0.034331     -0.072647
      9.12670      1.36026     -5.48132        -0.044415      0.001205     -0.015368
     13.57893      1.36026     -5.47194        -0.043532      0.000170     -0.011488
     11.68306      6.80130      0.72108        -0.048665      0.002383     -0.016102
      6.34225     -4.09082     -5.22589         0.572633      0.356457      0.482565
      4.45931      1.36026      0.97860         0.038924      0.000604      0.031215
      8.91154      1.36026      0.98798         0.032116      0.000657      0.039124
      6.35519      1.36026     -5.21442         0.063945     -0.008448      0.045314
     10.80742      1.36026     -5.20504         0.058897     -0.001144      0.035981
      8.91154      6.80130      0.98798         0.058135     -0.001167      0.037283
     15.24547      4.08078     -7.13410        -0.072230     -0.008415     -0.048273
     13.34960      9.52181     -0.94109        -0.047461     -0.015448     -0.047860
     10.79325      4.08078     -7.14348        -0.058550     -0.001885     -0.041571
      8.89737      4.08078     -0.95047        -0.067043      0.004689     -0.042597
     13.34960      4.08078     -0.94109        -0.048936      0.010052     -0.023980
     10.79325     -1.36026     -7.14348        -0.061469     -0.000893     -0.037387
     12.89092      1.36026     -8.02338        -0.006279      0.013089     -0.042344
     10.99504      6.80130     -1.83037        -0.011908     -0.000611     -0.008640
      8.43869      1.36026     -8.03276        -0.007544     -0.001624     -0.000422
      6.54281      1.36026     -1.83974        -0.011367     -0.002317     -0.007987
     10.99504      1.36026     -1.83037        -0.025911      0.001097     -0.037944
      2.09059      1.36026     -1.84912        -0.002206      0.001205     -0.002343
      8.70974     -1.36026     -4.32514        -0.018014     -0.025757      0.001745
      6.81387      4.08078      1.86788         0.005570      0.000843      0.002137
     11.26610      4.08078      1.87726         0.031819      0.005656      0.016879
      8.70974      4.08078     -4.32514         0.008491      0.007010      0.004882
     13.16197      4.08078     -4.31576         0.005886     -0.000283      0.003780
     17.61420      4.08078     -4.30638         0.002726     -0.026288      0.020896
 -----------------------------------------------------------------------------------
    total drift:                                0.000496      0.000071     -0.000368
```

## Frequencies at the wave vectors that the supercell holds, in THz

(0.333, 0.000, 0.333): 0.85 2.08 2.72 2.74 3.08 3.38 3.40 4.07 4.38 4.55 4.66 4.81 4.99 5.51 5.67 5.87 6.54 6.76 10.89 11.27 11.96 12.74 13.53 14.52 21.87 22.18 22.37 23.71 24.48 24.69

(−0.333, 0.500, 0.167): 1.52 1.52 2.76 2.76 3.24 3.24 4.07 4.07 4.41 4.41 4.77 4.77 5.54 5.54 6.00 6.00 7.01 7.01 11.48 11.48 12.10 12.10 13.53 13.53 22.40 22.40 23.34 23.34 24.35 24.35

(0.000, 0.500, 0.500): 2.36 2.36 2.68 2.68 3.04 3.04 3.39 3.39 4.26 4.26 4.56 4.56 6.00 6.00 6.83 6.83 7.41 7.41 11.03 11.03 11.63 11.63 13.63 13.63 21.82 21.82 23.43 23.43 24.39 24.39

Further known sources of error: the phonons' missing dipole–dipole term.
